# The study of a defect in HSE06 for S43: K2CrPdO5

Its self-consistent runs, the preliminary ones and those for corrections included. Energies and band edges depend on the cutoff and k-points, and different programs and functionals share no zero. A gap that is reported also takes in k-points off these meshes
| Program | Functional | Cutoff (eV) | Cell | Å³/atom | k-points | Energy (eV) | Band edges on its mesh (eV) | Pressure (GPa) | Largest force (eV/Å) |
| --- | --- | --- | --- | --- | --- | --- | --- | --- | --- |
| Our DFT code | r2scan+rvv10 | 500 | K8Pd4Cr4O20 | 15.037 | 10 | −65172.99676 | 6.8043 7.8404 | −0.041 | 0.0748 |
| Our DFT code | r2scan+rvv10 | 500 | K8Pd4Cr4O20 | 15.039 | 10 | −65172.99744 | 6.8061 7.8437 | 0.006 | 0.0084 |
| Our DFT code | r2scan+rvv10 | 500 | K8Pd4Cr4O20 | 15.039 | 30 | −65172.99743 | 6.8170 7.8425 | 0.006 | 0.0084 |
| Our DFT code | r2scan (the frozen core as stored) | 500 | K8Pd4Cr4O20 | 15.039 | 10 | −65194.67895 | 6.8259 7.8603 | 1.073 | 0.0471 |
| Our DFT code | r2scan (the frozen core as stored) | 500 | K8Pd4Cr4O20 | 15.039 | 30 | −65194.67894 | 6.8369 7.8588 | 1.073 | 0.0471 |
| Our DFT code | r2scan (the frozen core as stored) | 500 | K8Pd4Cr4O20 | 15.039 | 30 | −65194.67894 | 6.8369 7.8588 |  |  |
| Our DFT code | hse06 (the frozen core as stored) | 500 | K8Pd4Cr4O20 | 15.039 | 6 | −65062.64565 | 6.1453 8.1506 |  |  |
| Our DFT code | r2scan (the frozen core as stored) | 500 | K8Pd4Cr4O20 | 15.039 | 18 | −65194.67900 | 6.8328 7.8613 | 1.073 | 0.0471 |
| VASP | r2scan | 420 | K8Pd4Cr4O20 | 15.039 | 18 | −381.22768 |  | 0.083 | 0.1006 |
| VASP | r2scan+rvv10 | 420 | K8Pd4Cr4O20 | 15.039 | 18 | −372.66346 |  | −0.956 | 0.1353 |
| Our DFT code | r2scan | 500 | K8Pd4Cr4O20 | 15.039 | 10 | −65194.66507 | 6.8293 7.8644 | 1.103 | 0.0436 |
| Our DFT code | r2scan | 500 | K8Pd4Cr4O20 | 15.039 | 30 | −65194.66506 | 6.8403 7.8629 | 1.103 | 0.0435 |
| Our DFT code | r2scan | 500 | K8Pd4Cr4O20 | 15.039 | 10 | −65194.66507 | 6.8293 7.8644 |  |  |
| Our DFT code | r2scan | 500 | K8Pd4Cr4O20 | 15.039 | 18 | −65194.66507 | 6.8403 7.8644 |  |  |

Its other runs
| Program | Run | Functional | Cutoff or basis | Atoms | k-mesh | Charge | Energy (eV) | Levels round the gap (eV) |
| --- | --- | --- | --- | --- | --- | --- | --- | --- |
| VASP | supercell | pbesol | 300 eV | 72 | one point |  | −463.32291 | 1.558 1.577 2.429 2.440 |
| VASP | supercell | pbesol | 300 eV | 72 | one point | +1 | −465.99054 | 1.712 1.749 1.815 2.522 |
| VASP | supercell | pbesol | 300 eV | 72 | one point | +1 | −465.79040 | 1.750 1.799 2.169 2.433 |
| VASP | supercell | pbesol | 300 eV | 72 | one point | +1 | −466.66201 | 1.806 1.828 2.220 2.494 |
| VASP | supercell | pbesol | 300 eV | 72 | one point | +3 | −469.89823 | 1.452 1.460 1.473 2.153 |
| VASP | supercell | pbesol | 300 eV | 72 | one point | +3 | −469.37695 | 1.500 1.513 1.530 1.830 |
| VASP | supercell | pbesol | 300 eV | 72 | one point | +3 | −469.87041 | 1.444 1.454 1.465 2.154 |
| VASP | supercell | pbesol | 300 eV | 72 | one point | -1 | −461.76772 | 2.004 2.368 2.573 2.599 |
| VASP | supercell | pbesol | 300 eV | 72 | one point | -1 | −462.00040 | 1.921 2.216 2.567 2.628 |
| VASP | supercell | pbesol | 300 eV | 72 | one point | -1 | −461.87541 | 1.906 2.413 2.585 2.620 |
| VASP | supercell | pbesol | 300 eV | 72 | one point | -1 | −461.98881 | 1.886 2.434 2.605 2.609 |
| VASP | supercell | pbesol | 300 eV | 72 | one point | -1 | −461.76547 | 1.947 2.330 2.555 2.578 |
| VASP | supercell | pbesol | 300 eV | 72 | one point |  | −464.44947 | 1.855 2.214 2.518 2.531; 1.833 1.865 2.455 2.536 |
| VASP | supercell | pbesol | 300 eV | 72 | one point |  | −464.44917 | 1.852 2.221 2.518 2.534; 1.832 1.863 2.455 2.540 |
| VASP | supercell | pbesol | 300 eV | 72 | one point | +2 | −468.40064 | 1.515 1.577 2.179 2.436; 1.642 1.658 1.679 2.187 |
| VASP | supercell | pbesol | 300 eV | 72 | one point | +2 | −467.84962 | 1.611 1.635 1.885 2.349; 1.635 1.686 1.726 1.890 |
| VASP | supercell | pbesol | 300 eV | 72 | one point | +2 | −468.39954 | 1.513 1.572 2.174 2.436; 1.639 1.655 1.676 2.182 |
| VASP | supercell | r2scan+rvv10 | 420 eV | 72 | one point |  | −745.31442 | 1.163 1.183 2.221 2.228 |
| VASP | supercell | r2scan+rvv10 | 420 eV | 72 | one point | +1 | −760.27859 | 1.444 1.470 1.984 2.263 |
| VASP | supercell | r2scan+rvv10 | 420 eV | 72 | one point | +3 | −761.97067 | 1.097 1.104 1.118 1.479 |
| VASP | supercell | r2scan+rvv10 | 420 eV | 72 | one point | -1 | −756.09400 | 1.515 2.210 2.398 2.415 |
| VASP | supercell | r2scan+rvv10 | 420 eV | 72 | one point |  | −758.39646 | 1.481 1.837 2.285 2.321; 1.459 1.487 2.288 2.323 |
| VASP | supercell | r2scan+rvv10 | 420 eV | 72 | one point | +2 | −760.89803 | 1.239 1.248 1.590 2.075; 1.295 1.350 1.388 1.527 |
| VASP | supercell | pbesol | 300 eV | 72 | one point |  | −463.31632 | 1.558 1.578 2.429 2.439 |
| VASP | supercell | hse06 | 420 eV | 72 | one point | +2 | −557.97448 | 0.882 0.890 1.666 2.195; 0.884 0.890 1.583 1.671 |
| VASP | supercell | hse06 | 420 eV | 72 | one point |  | −554.39296 | 0.512 0.513 2.526 2.552 |
| VASP | supercell | hse06 | 420 eV | 72 | one point | +1 | −557.89285 | 0.821 0.863 2.370 2.642 |
| VASP | supercell | hse06 | 420 eV | 72 | one point |  | −555.84811 | 0.949 1.451 2.329 2.531; 0.914 0.950 2.522 2.576 |
| VASP | supercell | hse06 | 420 eV | 72 | one point | -1 | −553.02335 | 0.925 2.242 2.601 2.682 |
